# The study of self-trapping for S10: In3Ag3N4O16

Its other runs
| Program | Run | Functional | Cutoff or basis | Atoms | k-mesh | Energy (eV) | Levels round the gap (eV) |
| --- | --- | --- | --- | --- | --- | --- | --- |
| VASP | supercell | pbesol | 420 eV | 78 | one point | −458.13126 | 2.736 2.763 4.307 4.524 |
| VASP | supercell | r2scan+rvv10 | 420 eV | 78 | one point | −826.05907 | 2.928 2.972 5.141 5.240 |
| VASP | supercell distorted for a carrier | pbesol | 420 eV | 78 | one point | −457.86598 | 2.713 3.628 4.291 4.418 |
| VASP | supercell distorted for a carrier | pbesol | 420 eV | 78 | one point | −457.79961 | 2.737 3.572 4.272 4.459 |
| VASP | supercell distorted for a carrier | pbesol | 420 eV | 78 | one point | −457.85130 | 2.735 3.601 4.284 4.440 |
| VASP | supercell distorted for a carrier | pbesol | 420 eV | 78 | one point | −457.54825 | 2.716 3.863 4.282 4.408 |
| VASP | supercell distorted for a carrier | pbesol | 420 eV | 78 | one point | −457.84604 | 2.716 3.583 4.280 4.440 |
| VASP | supercell distorted for a carrier | pbesol | 420 eV | 78 | one point | −457.70342 | 2.859 3.759 4.295 4.474 |
| VASP | supercell distorted for a carrier | pbesol | 420 eV | 78 | one point | −457.75270 | 2.718 3.641 4.269 4.440 |
| VASP | supercell distorted for a carrier | r2scan+rvv10 | 420 eV | 78 | one point | −825.54053 | 3.052 4.020 5.083 5.131 |
| VASP | supercell distorted for a carrier | r2scan+rvv10 | 420 eV | 78 | one point | −825.48675 | 3.023 4.064 5.090 5.157 |
| VASP | supercell | pbesol | 420 eV | 78 | one point | −458.37897 | 2.750 2.776 4.304 4.535 |
| VASP | supercell | pbesol | 420 eV | 78 | one point | −458.33188 | 2.721 2.770 4.315 4.509 |
